# Thermal expansion and heat capacity: LiCrGaCuCl6, polymorph S5

The nominal charges in LiCrGaCuCl6 are Li +1, Cr +3, Ga +1, Cu +1 and Cl -1.

Thermal expansion and heat capacity of polymorph S5, from harmonic phonons in the learned potential
| At 300 K | Value | Error bar | The bar covers |
| --- | --- | --- | --- |
| Volume expansion, first order (10⁻⁶/K) | 66.0 | ±2.7 | supercell, mesh and strain; the two theories |
| Volume expansion, quasi-harmonic over volume (10⁻⁶/K) | 68.7 | ±3.8 | the two theories; the fit's range |
| Grüneisen parameter, αBV/Cv | 0.88 | ±0.04 | supercell, mesh and strain; the two theories |
| Cp (J/(K mol of atoms)) | 23.56 | ±0.03 | supercell, mesh and strain; the expansion's bar |
| Vibrational entropy (J/(K mol of atoms)) | 35.05 | ±0.01 | supercell, mesh and strain |
| Static bulk modulus (GPa) | 22.7 | ±0.1 | supercell, mesh and strain |
| Bulk modulus, quasi-harmonic over volume (GPa) | 19.8 | ±0.6 | the fit's range |
| Cp (J/(g K)) | 0.582 | ±0.001 | supercell, mesh and strain; the expansion's bar |
| Debye temperature of the hot limit, from the mean square frequency (K) | 376 | not calculated | nothing |

Linear expansion of S5 at 300 K, to first order (10⁻⁶/K)
| Run | Along a | Along b | Along c | Least principal value | Middle | Greatest |
| --- | --- | --- | --- | --- | --- | --- |
| Main | 15.7 | 19.8 | 25.6 | 14.2 | 25.4 | 26.4 |
| Repeated with other settings | 15.5 | 20.0 | 26.1 | 13.3 | 25.4 | 27.7 |

Against temperature
| T (K) | Volume expansion, first order (10⁻⁶/K) | Volume expansion, quasi-harmonic over volume (10⁻⁶/K) | Cp, first order (J/(g K)) | Bulk modulus, quasi-harmonic over volume (GPa) |
| --- | --- | --- | --- | --- |
| 100 | 45.5 | 47.1 | 0.378 | 21.5 |
| 200 | 61.4 | 63.5 | 0.531 | 20.6 |
| 300 | 66.0 | 68.7 | 0.582 | 19.8 |
| 400 | 67.8 | 71.0 | 0.604 | 19.0 |
| 600 | 69.2 | 72.5 | 0.627 | 17.6 |

Sources of the error bar on the first-order volume expansion of S5, added in quadrature
| Source | Arithmetic | Change (10⁻⁶/K) |
| --- | --- | --- |
| supercell, mesh and strain | 66.41 − 66.01 | 0.40 |
| the two theories | 68.72 − 66.01 | 2.71 |

Limits and warnings
No bar covers anharmonicity beyond the quasi-harmonic level or the functional's error.
The potential has no spins, so magnetic order, its heat capacity and its coupling to the lattice are left out.
In S5 41% of the rms force at 300 K isn't harmonic, so its values at that temperature and above are rough.
No separate long-range electric term is added to the phonons, so the splitting of longitudinal from transverse optical modes is missing at Γ and rough near it.
Values above room temperature assume that the phase survives.

Wall time and hardware
The relaxation and the phonons at rest, under strain and at each volume, with their tests, in the learned potential, for S5 (20 atoms in the cell): 51 s on one H100 and 20 CPU cores, both shared with up to five other calculations.
